# Band alignment by G₀W₀ for S7: PoGeO3

Its self-consistent runs, the preliminary ones and those for corrections included. Energies and band edges depend on the cutoff and k-points, and different programs and functionals share no zero. A gap that is reported also takes in k-points off these meshes. More runs aren't shown, and the results use them
| Program | Functional | Cutoff (eV) | Cell | Å³/atom | k-points | Energy (eV) | Band edges on its mesh (eV) | Pressure (GPa) | Largest force (eV/Å) |
| --- | --- | --- | --- | --- | --- | --- | --- | --- | --- |
| Our DFT code | r2scan+rvv10 | 500 | Ge4Po4O12 | 13.857 | 16 | −91629.72830 | 10.6922 11.6527 | −0.828 | 0.0752 |
| Our DFT code | r2scan+rvv10 | 500 | Ge4Po4O12 | 13.857 | 53 | −91629.73041 | 10.7831 11.6528 | −0.828 | 0.0751 |
| Our DFT code | r2scan+rvv10 | 500 | Ge4Po4O12 | 13.857 | 32 | −91629.73028 | 10.8395 11.7109 |  |  |
| Our DFT code | r2scan+rvv10 | 500 | Po8O24Ge8 | 28.485 | 8 | −183254.19391 | 2.4982 3.2986 | −0.508 | 0.6301 |
| Our DFT code | r2scan+rvv10 | 500 | Po8O24Ge8 | 28.485 | 14 | −183254.19508 | 2.5041 3.2973 | −0.508 | 0.6294 |
| Our DFT code | r2scan+rvv10 | 500 | Ge4Po4O12 | 13.857 | 76 | −91629.73019 | 10.7529 11.6528 | −0.828 | 0.0751 |
| Our DFT code | r2scan+rvv10 | 500 | Po8O24Ge8 | 24.591 | 11 | −183256.07001 | 3.3656 4.1217 | −1.113 | 0.5600 |
| Our DFT code | r2scan+rvv10 | 500 | Po8O24Ge8 | 24.591 | 16 | −183256.07014 | 3.3831 4.1214 | −1.112 | 0.5573 |
| Our DFT code | r2scan+rvv10 | 500 | Ge4Po4O12 | 13.857 | 62 | −91629.73030 | 10.7478 11.6528 | −0.828 | 0.0751 |
| Our DFT code | r2scan+rvv10 | 500 | Po12O36Ge12 | 21.013 | 11 | −274885.81625 | 5.1440 5.6730 | −1.039 | 0.1323 |
| Our DFT code | r2scan+rvv10 | 500 | Po12O36Ge12 | 21.013 | 16 | −274885.81847 | 5.1555 5.6721 | −1.038 | 0.1319 |
| Our DFT code | r2scan+rvv10 | 500 | Ge4Po4O12 | 13.857 | 28 | −91629.73008 | 10.8163 11.6904 | −0.828 | 0.0750 |
| VASP | r2scan+rvv10 | 600 | Ge4Po4O12 | 13.857 | 31 | −385.76375 |  | −0.139 | 0.0207 |

Further known sources of error: the limited number of empty bands.
